# Thermal expansion and heat capacity: Cs6KTlZn6Au4Cl24, polymorph S17

The nominal charges in Cs6KTlZn6Au4Cl24 are Cs +1, K +1, Tl +1, Zn +2, Au +1 and Cl -1.

Thermal expansion and heat capacity of polymorph S17, from harmonic phonons in the learned potential
| At 300 K | Value | Error bar | The bar covers |
| --- | --- | --- | --- |
| Volume expansion, first order (10⁻⁶/K) | 109.8 | ±44.8 | supercell, mesh and strain; the two theories |
| Volume expansion, quasi-harmonic over volume (10⁻⁶/K) | 154.6 | ±44.9 | the two theories; the fit's range |
| Grüneisen parameter, αBV/Cv | 1.17 | ±0.48 | supercell, mesh and strain; the two theories |
| Cp (J/(K mol of atoms)) | 24.66 | ±0.78 | supercell, mesh and strain; the expansion's bar |
| Vibrational entropy (J/(K mol of atoms)) | 44.78 | ±0.08 | supercell, mesh and strain |
| Static bulk modulus (GPa) | 14.2 | ±0.1 | supercell, mesh and strain |
| Bulk modulus, quasi-harmonic over volume (GPa) | 10.4 | ±0.2 | the fit's range |
| Cp (J/(g K)) | 0.337 | ±0.011 | supercell, mesh and strain; the expansion's bar |
| Debye temperature of the hot limit, from the mean square frequency (K) | 312 | not calculated | nothing |

Linear expansion of S17 at 300 K, to first order (10⁻⁶/K)
| Run | Along a | Along b | Along c | Least principal value | Middle | Greatest |
| --- | --- | --- | --- | --- | --- | --- |
| Main | 41.5 | 50.3 | 26.5 | 13.3 | 35.4 | 61.0 |
| Repeated with other settings | 40.4 | 49.0 | 25.1 | 21.8 | 34.3 | 53.5 |

Against temperature
| T (K) | Volume expansion, first order (10⁻⁶/K) | Volume expansion, quasi-harmonic over volume (10⁻⁶/K) | Cp, first order (J/(g K)) | Bulk modulus, quasi-harmonic over volume (GPa) |
| --- | --- | --- | --- | --- |
| 100 | 96.5 | 108.6 | 0.252 | 12.9 |
| 200 | 107.1 | 133.3 | 0.315 | 11.7 |
| 300 | 109.8 | 154.6 | 0.337 | 10.4 |
| 400 | 110.8 | 181.5 | 0.349 | 8.9 |

Sources of the error bar on the first-order volume expansion of S17, added in quadrature
| Source | Arithmetic | Change (10⁻⁶/K) |
| --- | --- | --- |
| supercell, mesh and strain | 109.61 − 109.78 | −0.17 |
| the two theories | 154.62 − 109.78 | 44.84 |

Limits and warnings
No bar covers anharmonicity beyond the quasi-harmonic level or the functional's error.
In S17 58% of the rms force at 600 K isn't harmonic, so its values at that temperature and above are rough.
For Cs in S17 45% of the rms force isn't harmonic at 300 K, so that element's motion is rough from there.
No separate long-range electric term is added to the phonons, so the splitting of longitudinal from transverse optical modes is missing at Γ and rough near it.
Values above room temperature assume that the phase survives.

Wall time and hardware
The relaxation and the phonons at rest, under strain and at each volume, with their tests, in the learned potential, for S17 (42 atoms in the cell): 25 s on one H100 and 20 CPU cores, both shared with up to five other calculations.
